# A search for the first reaction for S135: AgB3PbF12

Its self-consistent runs, the preliminary ones and those for corrections included. Energies and band edges depend on the cutoff and k-points, and different programs and functionals share no zero
| Program | Functional | Cutoff (eV) | Cell | Å³/atom | k-points | Energy (eV) | Pressure (GPa) | Largest force (eV/Å) |
| --- | --- | --- | --- | --- | --- | --- | --- | --- |
| VASP | r2scan+rvv10 (spin) | 500 | Ag4B4F16 | 11.825 | 10 | −209.75626 |  | 0.1112 |
| VASP | r2scan+rvv10 | 600 | Ag4B4F16 | 11.425 | 6 | −209.84286 | −0.030 | 0.0117 |
| VASP | r2scan+rvv10 | 600 | Ag4B4F16 | 11.425 | 24 | −209.84324 | −0.037 | 0.0128 |
| VASP | r2scan+rvv10 (spin) | 500 | Pb1B2F8 | 11.749 | 14 | −125.70027 |  | 0.1200 |
| VASP | r2scan+rvv10 | 600 | Pb1B2F8 | 11.451 | 12 | −125.70890 | 0.091 | 0.0337 |
| VASP | r2scan+rvv10 | 600 | Pb1B2F8 | 11.451 | 48 | −125.70893 | 0.105 | 0.0338 |
| VASP | r2scan+rvv10 (spin) | 500 | B8F24 | 14.537 | 7 | −221.83633 |  | 0.0728 |
| VASP | r2scan+rvv10 | 600 | B8F24 | 12.452 | 6 | −222.03470 | −0.061 | 0.0359 |
| VASP | r2scan+rvv10 | 600 | B8F24 | 12.509 | 6 | −222.03778 | −0.019 | 0.0071 |
| VASP | r2scan+rvv10 | 600 | B8F24 | 12.509 | 24 | −222.03755 | −0.078 | 0.0069 |
| VASP | r2scan+rvv10 (spin) | 500 | F2H2 | 8.729 | 34 | −19.13009 |  | 0.0816 |
| VASP | r2scan+rvv10 | 600 | F2H2 | 8.233 | 24 | −19.13858 | 0.002 | 0.0064 |
| VASP | r2scan+rvv10 | 600 | F2H2 | 8.233 | 111 | −19.13857 | −0.187 | 0.0071 |
| VASP | r2scan+rvv10 | 600 | F1H1 | 975.000 | 1 | −9.02222 | 0.001 | 0.0003 |
| VASP | r2scan+rvv10 | 600 | F1H1 | 975.000 | 1 | −9.02222 | 0.001 | 0.0004 |
